# Thermal expansion and heat capacity: Ge2Bi3Sb3F32, polymorph S8

The nominal charges in Ge2Bi3Sb3F32 are Ge +4, Bi +3, Sb +5 and F -1.

Thermal expansion and heat capacity of polymorph S8, from harmonic phonons in the learned potential
| At 300 K | Value | Error bar | The bar covers |
| --- | --- | --- | --- |
| Volume expansion, first order (10⁻⁶/K) | 43.9 | ±2.8 | supercell, mesh and strain; the two theories |
| Grüneisen parameter, αBV/Cv | 0.50 | ±0.03 | supercell, mesh and strain; the two theories |
| Cp (J/(K mol of atoms)) | 20.38 | ±0.02 | supercell, mesh and strain; the expansion's bar |
| Vibrational entropy (J/(K mol of atoms)) | 26.02 | ±0.01 | supercell, mesh and strain |
| Static bulk modulus (GPa) | 24.8 | ±0.1 | supercell, mesh and strain |
| Cp (J/(g K)) | 0.467 | ±0.001 | supercell, mesh and strain; the expansion's bar |
| Debye temperature of the hot limit, from the mean square frequency (K) | 683 | not calculated | nothing |

Linear expansion of S8 at 300 K, to first order (10⁻⁶/K)
| Run | Along a | Along b | Along c | Least principal value | Middle | Greatest |
| --- | --- | --- | --- | --- | --- | --- |
| Main | 12.9 | 25.9 | 11.1 | 3.6 | 11.1 | 29.2 |
| Repeated with other settings | 13.0 | 28.6 | 11.4 | 0.5 | 11.4 | 32.3 |

Against temperature
| T (K) | Volume expansion, first order (10⁻⁶/K) | Volume expansion, quasi-harmonic over volume (10⁻⁶/K) | Cp, first order (J/(g K)) | Bulk modulus, quasi-harmonic over volume (GPa) |
| --- | --- | --- | --- | --- |
| 100 | 31.5 | 32.4 | 0.241 | 24.2 |
| 200 | 40.2 | none | 0.390 | none |
| 300 | 43.9 | none | 0.467 | none |
| 400 | 45.8 | none | 0.508 | none |
| 600 | 47.3 | none | 0.546 | none |
| 900 | 48.1 | none | 0.569 | none |

Sources of the error bar on the first-order volume expansion of S8, added in quadrature
| Source | Arithmetic | Change (10⁻⁶/K) |
| --- | --- | --- |
| supercell, mesh and strain | 44.16 − 43.93 | 0.23 |
| the two theories | (35.74 − 34.59) × 300/125 | 2.76 |

Limits and warnings
No bar covers anharmonicity beyond the quasi-harmonic level or the functional's error.
With the force constants interpolated between the supercell's own wave vectors, S8 has imaginary modes down to 0.24i THz, which are left out of any sum that meets them. At q = (0, 1/8, 1/8) in the conventional cell's reciprocal axes, interpolation gives 0.24i THz, and a supercell that holds that wave vector gives 0.25 THz. So that mode is an artefact of the interpolation.
In S8 48% of the rms force at 600 K isn't harmonic, so its values at that temperature and above are rough.
No separate long-range electric term is added to the phonons, so the splitting of longitudinal from transverse optical modes is missing at Γ and rough near it.
Values above room temperature assume that the phase survives.

Wall time and hardware
The relaxation and the phonons at rest, under strain and at each volume, with their tests, in the learned potential, for S8 (40 atoms in the cell): 205 s on one H100 and 20 CPU cores, both shared with up to five other calculations.
